# A swap for F1-6: Ba3Ta4Ga13

Its self-consistent runs, the preliminary ones and those for corrections included. Energies and band edges depend on the cutoff and k-points, and different programs and functionals share no zero
| Program | Functional | Cutoff (eV) | Cell | Å³/atom | k-points | Energy (eV) | Pressure (GPa) | Largest force (eV/Å) |
| --- | --- | --- | --- | --- | --- | --- | --- | --- |
| Our DFT code | r2scan+rvv10 | 500 | Ba6Ta8Ga26 | 21.399 | 6 | −213835.80717 | 0.133 | 0.0483 |
| Our DFT code | r2scan+rvv10 | 500 | Ba6Ta8Ga26 | 21.444 | 24 | −213835.82024 | 0.001 | 0.0080 |
| Our DFT code | r2scan+rvv10 | 500 | Ba6Ta8Ga26 | 21.444 | 40 | −213835.82610 | −0.011 | 0.0139 |
| Our DFT code | r2scan+rvv10 | 500 | Ba12Ta16Ga52 | 21.444 | 7 | −427672.04436 | −0.159 | 0.0139 |
| Our DFT code | r2scan+rvv10 (spin) | 500 | Ba12Ta16Ga52 | 21.444 | 7 | −427672.04436 | −0.159 | 0.0139 |
| Our DFT code | r2scan+rvv10 | 500 | Ba12Ta16Ga52 | 21.444 | 7 | −427671.23667 | 0.155 | 0.0148 |
| Our DFT code | r2scan+rvv10 (spin) | 500 | Ba12Ta16Ga52 | 21.444 | 7 | −427671.23667 | 0.155 | 0.0148 |
| Our DFT code | r2scan+rvv10 | 500 | Ba12Ta16Ga52 | 21.444 | 7 | −427670.97906 | −0.210 | 0.0072 |
| Our DFT code | r2scan+rvv10 (spin) | 500 | Ba12Ta16Ga52 | 21.444 | 7 | −427670.97906 | −0.210 | 0.0072 |
| Our DFT code | r2scan+rvv10 | 500 | Ba6Ta8Ga26 | 21.444 | 116 | −213835.82425 | −0.003 | 0.0235 |
| Our DFT code | r2scan+rvv10 | 500 | Ba6Ta8Ga26 | 21.444 | 24 | −213835.82024 |  |  |
| Our DFT code | r2scan+rvv10 | 500 | Ba6Ta8Ga26 | 21.444 | 13 | −213835.80759 | 0.049 | 0.0494 |
| Our DFT code | r2scan+rvv10 | 500 | Ba12Ta16Ga52 | 21.444 | 58 | −427672.06276 | −0.218 | 0.0526 |
| Our DFT code | r2scan+rvv10 | 500 | Ba12Ta16Ga52 | 21.444 | 7 | −427671.61747 | 0.038 | 0.0175 |
| Our DFT code | r2scan+rvv10 | 500 | Ba12Ga52Ta16 | 21.444 | 7 | −427669.45237 | −0.102 | 0.0110 |
| Our DFT code | r2scan+rvv10 (spin) | 500 | Ba12Ga52Ta16 | 21.444 | 7 | −427669.45237 | −0.102 | 0.0110 |
| Our DFT code | r2scan+rvv10 | 500 | Ba12Ga52Ta16 | 21.444 | 7 | −427669.42910 | −0.084 | 0.0068 |
| Our DFT code | r2scan+rvv10 (spin) | 500 | Ba12Ga52Ta16 | 21.444 | 7 | −427669.42910 | −0.084 | 0.0068 |
| Our DFT code | r2scan+rvv10 | 500 | Ba12Ga52Ta16 | 21.444 | 7 | −427669.45011 | −0.124 | 0.0073 |
| Our DFT code | r2scan+rvv10 (spin) | 500 | Ba12Ga52Ta16 | 21.444 | 7 | −427669.45011 | −0.124 | 0.0073 |
| Our DFT code | r2scan+rvv10 | 500 | Ba12Ga52Ta16 | 21.444 | 58 | −427669.47503 | −0.116 | 0.0346 |
| Our DFT code | r2scan+rvv10 | 500 | Ba12Ga52Ta16 | 21.444 | 58 | −427669.47900 | −0.137 | 0.0367 |
| Our DFT code | r2scan+rvv10 | 500 | Ba12Ga52Ta16 | 21.444 | 58 | −427669.45034 | −0.092 | 0.0393 |
| Our DFT code | r2scan+rvv10 | 500 | Ba12Ta16Ga52 | 21.444 | 7 | −427671.61789 | 0.027 | 0.0066 |
